# Adsorption in HSE06 for F1-1: Rb2Sr2AsN

Its self-consistent runs, the preliminary ones and those for corrections included. Energies and band edges depend on the cutoff and k-points, and different programs and functionals share no zero. A gap that is reported also takes in k-points off these meshes
| Program | Functional | Cutoff (eV) | Cell | Å³/atom | k-points | Energy (eV) | Band edges on its mesh (eV) | Pressure (GPa) | Largest force (eV/Å) |
| --- | --- | --- | --- | --- | --- | --- | --- | --- | --- |
| Our DFT code | r2scan+rvv10 | 500 | Rb16Sr16As8N8 | 40.434 | 4 | −151296.41030 |  | −0.048 | 0.0779 |
| Our DFT code | r2scan+rvv10 | 500 | Rb16Sr16As8N8 | 40.317 | 11 | −151296.47454 |  | −0.000 | 0.0021 |
| Our DFT code | r2scan+rvv10 | 500 | Rb16Sr16As8N8 | 40.317 | 31 | −151296.48053 |  | −0.000 | 0.0087 |
| Our DFT code | r2scan+rvv10 | 500 | Rb16As8Sr16N8 | 71.214 | 8 | −151294.26201 |  | −0.020 | 0.1523 |
| Our DFT code | r2scan+rvv10 | 500 | Rb16As8Sr16N8H1 | 69.761 | 4 | −151310.31984 |  | −0.029 | 0.1459 |
| Our DFT code | r2scan+rvv10 | 500 | Rb16As8Sr16N8H1 | 69.761 | 4 | −151310.31942 |  | −0.031 | 0.1430 |
| Our DFT code | r2scan+rvv10 | 500 | Rb16As8Sr16N8H1 | 69.761 | 4 | −151310.28189 |  | −0.039 | 0.2382 |
| Our DFT code | r2scan+rvv10 | 500 | Rb16As8Sr16N8H1 | 69.761 | 4 | −151310.28359 |  | −0.028 | 0.1140 |
| Our DFT code | r2scan+rvv10 | 500 | Rb16As8Sr16N8H1 | 69.761 | 6 | −151310.26080 |  | −0.020 | 0.1553 |
| Our DFT code | r2scan+rvv10 | 500 | Rb16As8Sr16N8H1 | 69.761 | 6 | −151310.26064 |  | −0.021 | 0.1553 |
| Our DFT code | r2scan+rvv10 | 500 | Rb16As8Sr16N8H1 | 69.761 | 6 | −151310.23780 |  | −0.021 | 0.1927 |
| Our DFT code | r2scan+rvv10 | 500 | Rb16As8Sr16N8H1 | 69.761 | 10 | −151310.28948 |  | −0.020 | 0.1472 |
| Our DFT code | r2scan+rvv10 | 500 | Rb16As8Sr16N8H1 | 69.761 | 10 | −151310.26215 |  | −0.020 | 0.1654 |
| Our DFT code | r2scan+rvv10 | 500 | Rb16As8Sr16N8 | 71.214 | 10 | −151294.23085 |  | −0.019 | 0.1597 |
| Our DFT code | r2scan+rvv10 | 500 | Rb16As8Sr16N8 | 71.214 | 6 | −151294.18368 |  | −0.016 | 0.2031 |
| Our DFT code | r2scan+rvv10 | 500 | Rb16As8Sr16N8 | 71.214 | 6 | −151294.18336 |  | −0.019 | 0.1932 |
| Our DFT code | r2scan+rvv10 | 500 | H2 | 975.000 | 1 | −31.80139 | −10.7587 0.1264 | 0.000 | 0.0089 |
| Our DFT code | hse06+d4 | 420 | Rb16As8Sr16N8 | 71.214 | 4 | −151023.28678 |  |  | 0.8535 |
| Our DFT code | hse06+d4 | 420 | Rb16As8Sr16N8H1 | 69.761 | 4 | −151039.35304 |  |  | 0.9158 |
| Our DFT code | r2scan+rvv10 | 500 | Rb16As8Sr16N8H1 | 69.761 | 4 | −151310.33027 |  |  | 0.1471 |
| Our DFT code | r2scan+rvv10 | 500 | Rb16As8Sr16N8H1 | 69.761 | 10 | −151310.28948 |  |  | 0.1472 |
| Our DFT code | r2scan+rvv10 | 500 | Rb16As8Sr16N8 | 71.214 | 4 | −151294.28784 |  |  | 0.1234 |
| Our DFT code | r2scan+rvv10 | 500 | Rb16As8Sr16N8 | 71.214 | 10 | −151294.23085 |  |  | 0.1597 |
| Our DFT code | hse06+d4 | 420 | Rb16As8Sr16N8H1 | 69.761 | 4 | −151039.31737 |  |  | 0.8483 |
| Our DFT code | r2scan+rvv10 | 500 | Rb16As8Sr16N8H1 | 69.761 | 4 | −151310.29435 |  |  | 0.1307 |
| Our DFT code | r2scan+rvv10 | 500 | Rb16As8Sr16N8H1 | 69.761 | 10 | −151310.26215 |  |  | 0.1654 |
| Our DFT code | hse06+d4 | 420 | H2 | 975.000 | 1 | −31.79663 | −11.5705 −0.0797 |  | 0.1289 |
